# The filling of voids for S3: Cs3ReS3F

Its self-consistent runs, the preliminary ones and those for corrections included. Energies and band edges depend on the cutoff and k-points, and different programs and functionals share no zero
| Program | Functional | Cutoff (eV) | Cell | Å³/atom | k-points | Energy (eV) | Pressure (GPa) | Largest force (eV/Å) |
| --- | --- | --- | --- | --- | --- | --- | --- | --- |
| VASP | r2scan+rvv10 (spin) | 500 | Cs6Re2S6F2 | 30.094 | 6 | −341.99551 |  | 0.0258 |
| VASP | r2scan+rvv10 | 600 | Cs6Re2S6F2 | 30.084 | 4 | −342.00615 | −0.018 | 0.0128 |
| VASP | r2scan+rvv10 (spin) | 500 | Cs6Re2S6F2Li1 | 32.019 | 7 | −346.21540 |  | 0.9414 |
| VASP | r2scan+rvv10 (spin) | 600 | Cs6Re2S6F2Li1 | 32.365 | 14 | −346.64423 | 0.014 | 0.0151 |
| VASP | r2scan+rvv10 (spin) | 600 | Cs6Re2S6F2Li1 | 32.365 | 36 | −346.64445 | 0.039 | 0.0190 |
| VASP | r2scan+rvv10 (spin) | 500 | Cs6Re2S6F2Li1 | 30.498 | 7 | −346.20308 |  | 0.7298 |
| VASP | r2scan+rvv10 (spin) | 600 | Cs6Re2S6F2Li1 | 29.523 | 14 | −346.63240 | −0.003 | 0.0314 |
| VASP | r2scan+rvv10 (spin) | 600 | Cs6Re2S6F2Li1 | 29.499 | 7 | −346.63380 | 0.031 | 0.0159 |
| VASP | r2scan+rvv10 (spin) | 600 | Cs6Re2S6F2Li1 | 29.499 | 36 | −346.63287 | 0.054 | 0.0212 |
| VASP | r2scan+rvv10 (spin) | 500 | Cs6Re2S6F2Li1 | 29.499 | 7 | −346.61120 |  | 0.0232 |
| VASP | r2scan+rvv10 (spin) | 600 | Cs6Re2S6F2Li1 | 29.499 | 14 | −346.63317 | 0.022 | 0.0130 |
| VASP | r2scan+rvv10 (spin) | 600 | Cs6Re2S6F2Li1 | 29.499 | 36 | −346.63317 | 0.039 | 0.0113 |
| VASP | r2scan+rvv10 | 500 | Cs6Re2S6F2Li1 | 29.499 | 31 | −346.55502 |  | 0.3864 |
| VASP | r2scan+rvv10 (spin) | 500 | Cs6Re2S6F2Li1 | 29.499 | 31 | −346.61054 |  | 0.0155 |
| VASP | r2scan+rvv10 (spin) | 500 | Cs12Re4S12F4Li2 | 29.499 | 16 | −693.23344 |  | 0.0235 |
| VASP | r2scan+rvv10 (spin) | 500 | Cs6Re2S6F2Li1 | 29.499 | 31 | −346.61116 |  | 0.0178 |
| VASP | r2scan+rvv10 (spin) | 500 | Cs12Re4S12F4Li2 | 29.499 | 20 | −693.24376 |  | 0.0253 |
| VASP | r2scan+rvv10 (spin) | 500 | Cs6Re2S6F2Li1 | 29.499 | 36 | −346.61079 |  | 0.0154 |
| VASP | r2scan+rvv10 (spin) | 500 | Cs12Re4S12F4Li2 | 29.499 | 16 | −693.24548 |  | 0.0466 |
| VASP | r2scan+rvv10 (spin) | 500 | Cs6Re2S6F2Li1 | 29.499 | 31 | −346.61103 |  | 0.0154 |
| VASP | r2scan+rvv10 (spin) | 600 | Cs6Re2S6F2Li1 | 29.499 | 58 | −346.63336 | 0.039 | 0.0097 |
| VASP | r2scan+rvv10 | 600 | Cs6Re2S6F2Li1 | 29.486 | 26 | −346.59977 | −0.001 | 0.0098 |
| VASP | r2scan+rvv10 (spin) | 600 | Cs12Re4S12F4Li2 | 29.499 | 31 | −693.27916 | 0.028 | 0.0183 |
| VASP | r2scan+rvv10 | 600 | Cs6Re2S6F2Li1 | 29.486 | 61 | −346.59603 | 0.040 | 0.0165 |
| VASP | r2scan+rvv10 (spin) | 600 | Cs6Re2S6F2Li1 | 29.499 | 61 | −346.63330 | 0.042 | 0.0112 |
| VASP | r2scan+rvv10 (spin) | 500 | Cs8S4 | 40.721 | 6 | −256.58176 |  | 0.0340 |
| VASP | r2scan+rvv10 | 600 | Cs8S4 | 39.059 | 6 | −256.61967 | −0.000 | 0.0075 |
| VASP | r2scan+rvv10 | 600 | Cs8S4 | 39.059 | 16 | −256.62261 | −0.002 | 0.0079 |
| VASP | r2scan+rvv10 (spin) | 500 | Cs4S4 | 35.303 | 9 | −145.53851 |  | 0.0301 |
| VASP | r2scan+rvv10 | 600 | Cs4S4 | 33.747 | 6 | −145.56641 | 0.004 | 0.0045 |
| VASP | r2scan+rvv10 | 600 | Cs4S4 | 33.747 | 24 | −145.56533 | 0.035 | 0.0080 |
| VASP | r2scan+rvv10 (spin) | 500 | Cs4Li4F8 | 17.728 | 8 | −192.69792 |  | 0.0630 |
| VASP | r2scan+rvv10 | 600 | Cs4Li4F8 | 17.298 | 6 | −192.70130 | 0.022 | 0.0160 |
| VASP | r2scan+rvv10 | 600 | Cs4Li4F8 | 17.298 | 24 | −192.70103 | 0.005 | 0.0160 |
| VASP | r2scan+rvv10 (spin) | 500 | Cs10Re6S14 | 31.865 | 6 | −727.60148 |  | 0.3788 |
| VASP | r2scan+rvv10 | 600 | Cs10Re6S14 | 30.495 | 3 | −727.82305 | −0.036 | 0.0174 |
| VASP | r2scan+rvv10 | 600 | Cs10Re6S14 | 30.495 | 14 | −727.82356 | 0.014 | 0.0444 |
| VASP | r2scan+rvv10 (spin) | 500 | Cs2S2 | 43.196 | 11 | −72.72184 |  | 0.0290 |
| VASP | r2scan+rvv10 | 600 | Cs2S2 | 41.530 | 8 | −72.73370 | 0.013 | 0.0048 |
| VASP | r2scan+rvv10 | 600 | Cs2S2 | 41.530 | 30 | −72.73463 | 0.031 | 0.0054 |
| VASP | r2scan+rvv10 (spin) | 600 | Cs6Re2S6F2Li1 | 29.499 | 61 | −346.63330 | 0.045 | 0.0121 |
